# Tests for magnetic moments: K3Na7Li8Si6O3F36

The nominal charges in K3Na7Li8Si6O3F36 are K +1, Na +1, Li +1, Si +4, O -2 and F -1.

Our DFT code, spin-polarised r²SCAN, polymorph F2 (state F2-1), seeded moments: parallel (some lines and columns)
Crystal: 63 atoms, lattice volume = 749.717 Å³
Starting moments: Σ|m| = 63 μB on 63 of 63 sites
SCF iter   1: F=-51433.550969 eV  dr2=8.86e1  M=0.000 μB ∫|m|=5.970 μB
SCF iter   2: F=-51458.106975 eV  dr2=3.57e1  M=0.000 μB ∫|m|=4.260 μB
SCF iter  10: F=-51470.452819 eV  dr2=4.65e-5  M=0.000 μB ∫|m|=0.118 μB
SCF iter  18: F=-51470.453213 eV  dr2=4.16e-10  M=0.000 μB ∫|m|=0.000 μB
SCF converged after 18 iterations
Magnetization: 0.0000 μB (204.0000 up, 204.0000 down)
Absolute magnetization: 0.0000 μB (∫|ρ↑−ρ↓|, with the PAW one-centre terms)
E sigma→0 (E₀):  -51470.453213 eV

Our DFT code, spin-polarised r²SCAN, polymorph F2 (state F2-1), seeded moments: opposed 1 (some lines and columns)
Crystal: 63 atoms, lattice volume = 749.717 Å³
Starting moments: Σ|m| = 63 μB on 63 of 63 sites
SCF iter   1: F=-51432.101484 eV  dr2=8.87e1  M=0.000 μB ∫|m|=8.141 μB
SCF iter   2: F=-51457.444959 eV  dr2=3.55e1  M=0.000 μB ∫|m|=6.360 μB
SCF iter  10: F=-51470.452562 eV  dr2=1.08e-4  M=0.000 μB ∫|m|=0.137 μB
SCF iter  18: F=-51470.453213 eV  dr2=1.97e-10  M=0.000 μB ∫|m|=0.000 μB
SCF converged after 18 iterations
Magnetization: 0.0000 μB (204.0000 up, 204.0000 down)
Absolute magnetization: 0.0000 μB (∫|ρ↑−ρ↓|, with the PAW one-centre terms)
E sigma→0 (E₀):  -51470.453213 eV

Our DFT code, spin-polarised r²SCAN, polymorph F2 (state F2-1), seeded moments: opposed 2 (some lines and columns)
Crystal: 63 atoms, lattice volume = 749.717 Å³
Starting moments: Σ|m| = 63 μB on 63 of 63 sites
SCF iter   1: F=-51432.137411 eV  dr2=8.88e1  M=0.000 μB ∫|m|=7.775 μB
SCF iter   2: F=-51457.505611 eV  dr2=3.56e1  M=0.000 μB ∫|m|=6.044 μB
SCF iter  10: F=-51470.452874 eV  dr2=6.98e-5  M=0.000 μB ∫|m|=0.097 μB
SCF iter  18: F=-51470.453213 eV  dr2=1.45e-10  M=0.000 μB ∫|m|=0.000 μB
SCF converged after 18 iterations
Magnetization: 0.0000 μB (204.0000 up, 204.0000 down)
Absolute magnetization: 0.0000 μB (∫|ρ↑−ρ↓|, with the PAW one-centre terms)
E sigma→0 (E₀):  -51470.453213 eV

Our DFT code, spin-polarised r²SCAN, polymorph F3 (state F3-1), seeded moments: parallel (some lines and columns)
Crystal: 63 atoms, lattice volume = 731.762 Å³
Starting moments: Σ|m| = 63 μB on 63 of 63 sites
SCF iter   1: F=-51431.999603 eV  dr2=9.11e1  M=0.000 μB ∫|m|=5.986 μB
SCF iter   2: F=-51456.992917 eV  dr2=3.79e1  M=0.000 μB ∫|m|=4.267 μB
SCF iter   9: F=-51470.405770 eV  dr2=1.71e-4  M=0.000 μB ∫|m|=0.259 μB
SCF iter  17: F=-51470.407652 eV  dr2=9.55e-10  M=0.000 μB ∫|m|=0.000 μB
SCF converged after 17 iterations
Magnetization: 0.0000 μB (204.0000 up, 204.0000 down)
Absolute magnetization: 0.0000 μB (∫|ρ↑−ρ↓|, with the PAW one-centre terms)
E sigma→0 (E₀):  -51470.407652 eV

Our DFT code, spin-polarised r²SCAN, polymorph F3 (state F3-1), seeded moments: opposed 1 (some lines and columns)
Crystal: 63 atoms, lattice volume = 731.762 Å³
Starting moments: Σ|m| = 63 μB on 63 of 63 sites
SCF iter   1: F=-51430.463790 eV  dr2=9.12e1  M=0.000 μB ∫|m|=8.159 μB
SCF iter   2: F=-51456.472216 eV  dr2=3.73e1  M=0.000 μB ∫|m|=6.381 μB
SCF iter  10: F=-51470.407358 eV  dr2=5.06e-5  M=0.000 μB ∫|m|=0.091 μB
SCF iter  18: F=-51470.407652 eV  dr2=1.26e-10  M=0.000 μB ∫|m|=0.000 μB
SCF converged after 18 iterations
Magnetization: 0.0000 μB (204.0000 up, 204.0000 down)
Absolute magnetization: 0.0000 μB (∫|ρ↑−ρ↓|, with the PAW one-centre terms)
E sigma→0 (E₀):  -51470.407652 eV

Our DFT code, spin-polarised r²SCAN, polymorph F3 (state F3-1), seeded moments: opposed 2 (some lines and columns)
Crystal: 63 atoms, lattice volume = 731.762 Å³
Starting moments: Σ|m| = 63 μB on 63 of 63 sites
SCF iter   1: F=-51430.695633 eV  dr2=9.12e1  M=0.000 μB ∫|m|=7.506 μB
SCF iter   2: F=-51456.530446 eV  dr2=3.76e1  M=0.000 μB ∫|m|=5.808 μB
SCF iter  10: F=-51470.407362 eV  dr2=3.82e-5  M=0.000 μB ∫|m|=0.091 μB
SCF iter  18: F=-51470.407652 eV  dr2=1.52e-10  M=0.000 μB ∫|m|=0.000 μB
SCF converged after 18 iterations
Magnetization: 0.0000 μB (204.0000 up, 204.0000 down)
Absolute magnetization: 0.0000 μB (∫|ρ↑−ρ↓|, with the PAW one-centre terms)
E sigma→0 (E₀):  -51470.407652 eV

Our DFT code, spin-polarised r²SCAN, polymorph S109, seeded moments: parallel (some lines and columns)
Crystal: 63 atoms, lattice volume = 761.448 Å³
Starting moments: Σ|m| = 63 μB on 63 of 63 sites
SCF iter   1: F=-51430.499405 eV  dr2=9.51e1  M=0.000 μB ∫|m|=6.076 μB
SCF iter   2: F=-51455.804044 eV  dr2=4.08e1  M=0.000 μB ∫|m|=4.351 μB
SCF iter   9: F=-51470.092713 eV  dr2=2.10e-4  M=0.000 μB ∫|m|=0.269 μB
SCF iter  17: F=-51470.094725 eV  dr2=1.32e-9  M=0.000 μB ∫|m|=0.000 μB
SCF converged after 17 iterations
Magnetization: 0.0000 μB (204.0000 up, 204.0000 down)
Absolute magnetization: 0.0000 μB (∫|ρ↑−ρ↓|, with the PAW one-centre terms)
E sigma→0 (E₀):  -51470.094725 eV

Our DFT code, spin-polarised r²SCAN, polymorph S109, seeded moments: opposed 1 (some lines and columns)
Crystal: 63 atoms, lattice volume = 761.448 Å³
Starting moments: Σ|m| = 63 μB on 63 of 63 sites
SCF iter   1: F=-51428.833028 eV  dr2=9.53e1  M=0.000 μB ∫|m|=8.383 μB
SCF iter   2: F=-51455.108257 eV  dr2=4.05e1  M=0.000 μB ∫|m|=6.552 μB
SCF iter  10: F=-51470.094190 eV  dr2=8.60e-5  M=0.000 μB ∫|m|=0.125 μB
SCF iter  18: F=-51470.094725 eV  dr2=1.27e-10  M=0.000 μB ∫|m|=0.000 μB
SCF converged after 18 iterations
Magnetization: 0.0000 μB (204.0000 up, 204.0000 down)
Absolute magnetization: 0.0000 μB (∫|ρ↑−ρ↓|, with the PAW one-centre terms)
E sigma→0 (E₀):  -51470.094725 eV

Our DFT code, spin-polarised r²SCAN, polymorph S109, seeded moments: opposed 2 (some lines and columns)
Crystal: 63 atoms, lattice volume = 761.448 Å³
Starting moments: Σ|m| = 63 μB on 63 of 63 sites
SCF iter   1: F=-51429.306794 eV  dr2=9.51e1  M=0.000 μB ∫|m|=7.697 μB
SCF iter   2: F=-51455.399699 eV  dr2=4.02e1  M=0.000 μB ∫|m|=6.016 μB
SCF iter  10: F=-51470.094387 eV  dr2=4.18e-5  M=0.000 μB ∫|m|=0.098 μB
SCF iter  18: F=-51470.094725 eV  dr2=1.26e-10  M=0.000 μB ∫|m|=0.000 μB
SCF converged after 18 iterations
Magnetization: 0.0000 μB (204.0000 up, 204.0000 down)
Absolute magnetization: 0.0000 μB (∫|ρ↑−ρ↓|, with the PAW one-centre terms)
E sigma→0 (E₀):  -51470.094725 eV

Our DFT code, spin-polarised r²SCAN, polymorph S15, seeded moments: parallel (some lines and columns)
Crystal: 63 atoms, lattice volume = 729.874 Å³
Starting moments: Σ|m| = 63 μB on 63 of 63 sites
SCF iter   1: F=-51432.123225 eV  dr2=9.09e1  M=0.000 μB ∫|m|=5.998 μB
SCF iter   2: F=-51457.007770 eV  dr2=3.78e1  M=0.000 μB ∫|m|=4.274 μB
SCF iter   9: F=-51470.354471 eV  dr2=1.92e-4  M=0.000 μB ∫|m|=0.259 μB
SCF iter  17: F=-51470.356366 eV  dr2=1.10e-9  M=0.000 μB ∫|m|=0.000 μB
SCF converged after 17 iterations
Magnetization: 0.0000 μB (204.0000 up, 204.0000 down)
Absolute magnetization: 0.0000 μB (∫|ρ↑−ρ↓|, with the PAW one-centre terms)
E sigma→0 (E₀):  -51470.356366 eV

Our DFT code, spin-polarised r²SCAN, polymorph S15, seeded moments: opposed 1 (some lines and columns)
Crystal: 63 atoms, lattice volume = 729.874 Å³
Starting moments: Σ|m| = 63 μB on 63 of 63 sites
SCF iter   1: F=-51430.375961 eV  dr2=9.12e1  M=0.000 μB ∫|m|=8.063 μB
SCF iter   2: F=-51456.624013 eV  dr2=3.69e1  M=0.000 μB ∫|m|=6.269 μB
SCF iter   9: F=-51470.352172 eV  dr2=8.49e-5  M=0.000 μB ∫|m|=0.366 μB
SCF iter  17: F=-51470.356366 eV  dr2=4.47e-10  M=0.000 μB ∫|m|=0.000 μB
SCF converged after 17 iterations
Magnetization: 0.0000 μB (204.0000 up, 204.0000 down)
Absolute magnetization: 0.0000 μB (∫|ρ↑−ρ↓|, with the PAW one-centre terms)
E sigma→0 (E₀):  -51470.356366 eV

Our DFT code, spin-polarised r²SCAN, polymorph S15, seeded moments: opposed 2 (some lines and columns)
Crystal: 63 atoms, lattice volume = 729.874 Å³
Starting moments: Σ|m| = 63 μB on 63 of 63 sites
SCF iter   1: F=-51430.564238 eV  dr2=9.11e1  M=0.000 μB ∫|m|=7.861 μB
SCF iter   2: F=-51456.528552 eV  dr2=3.73e1  M=0.000 μB ∫|m|=6.082 μB
SCF iter   9: F=-51470.352303 eV  dr2=1.34e-4  M=0.000 μB ∫|m|=0.359 μB
SCF iter  17: F=-51470.356366 eV  dr2=6.75e-10  M=0.000 μB ∫|m|=0.000 μB
SCF converged after 17 iterations
Magnetization: 0.0000 μB (204.0000 up, 204.0000 down)
Absolute magnetization: 0.0000 μB (∫|ρ↑−ρ↓|, with the PAW one-centre terms)
E sigma→0 (E₀):  -51470.356366 eV

Our DFT code, spin-polarised r²SCAN, polymorph S18, seeded moments: parallel (some lines and columns)
Crystal: 63 atoms, lattice volume = 726.111 Å³
Starting moments: Σ|m| = 63 μB on 63 of 63 sites
SCF iter   1: F=-51432.094963 eV  dr2=9.08e1  M=0.000 μB ∫|m|=6.000 μB
SCF iter   2: F=-51456.940198 eV  dr2=3.79e1  M=0.000 μB ∫|m|=4.276 μB
SCF iter   9: F=-51470.353180 eV  dr2=1.75e-4  M=0.000 μB ∫|m|=0.259 μB
SCF iter  17: F=-51470.355062 eV  dr2=7.84e-10  M=0.000 μB ∫|m|=0.000 μB
SCF converged after 17 iterations
Magnetization: 0.0000 μB (204.0000 up, 204.0000 down)
Absolute magnetization: 0.0000 μB (∫|ρ↑−ρ↓|, with the PAW one-centre terms)
E sigma→0 (E₀):  -51470.355062 eV

Our DFT code, spin-polarised r²SCAN, polymorph S18, seeded moments: opposed 1 (some lines and columns)
Crystal: 63 atoms, lattice volume = 726.111 Å³
Starting moments: Σ|m| = 63 μB on 63 of 63 sites
SCF iter   1: F=-51430.328955 eV  dr2=9.12e1  M=0.000 μB ∫|m|=8.072 μB
SCF iter   2: F=-51456.454728 eV  dr2=3.72e1  M=0.000 μB ∫|m|=6.276 μB
SCF iter  10: F=-51470.354826 eV  dr2=3.54e-5  M=0.000 μB ∫|m|=0.081 μB
SCF iter  18: F=-51470.355062 eV  dr2=8.05e-11  M=0.000 μB ∫|m|=0.000 μB
SCF converged after 18 iterations
Magnetization: 0.0000 μB (204.0000 up, 204.0000 down)
Absolute magnetization: 0.0000 μB (∫|ρ↑−ρ↓|, with the PAW one-centre terms)
E sigma→0 (E₀):  -51470.355062 eV

Our DFT code, spin-polarised r²SCAN, polymorph S18, seeded moments: opposed 2 (some lines and columns)
Crystal: 63 atoms, lattice volume = 726.111 Å³
Starting moments: Σ|m| = 63 μB on 63 of 63 sites
SCF iter   1: F=-51430.586087 eV  dr2=9.10e1  M=0.000 μB ∫|m|=7.875 μB
SCF iter   2: F=-51456.385433 eV  dr2=3.76e1  M=0.000 μB ∫|m|=6.107 μB
SCF iter   9: F=-51470.351012 eV  dr2=1.03e-4  M=0.000 μB ∫|m|=0.361 μB
SCF iter  17: F=-51470.355062 eV  dr2=5.46e-10  M=0.000 μB ∫|m|=0.000 μB
SCF converged after 17 iterations
Magnetization: 0.0000 μB (204.0000 up, 204.0000 down)
Absolute magnetization: 0.0000 μB (∫|ρ↑−ρ↓|, with the PAW one-centre terms)
E sigma→0 (E₀):  -51470.355062 eV

Our DFT code, spin-polarised r²SCAN, polymorph S187, seeded moments: parallel (some lines and columns)
Crystal: 63 atoms, lattice volume = 775.021 Å³
Starting moments: Σ|m| = 63 μB on 63 of 63 sites
SCF iter   1: F=-51428.774876 eV  dr2=9.79e1  M=0.000 μB ∫|m|=6.107 μB
SCF iter   2: F=-51455.003828 eV  dr2=4.21e1  M=0.000 μB ∫|m|=4.368 μB
SCF iter   9: F=-51469.969928 eV  dr2=2.57e-4  M=0.000 μB ∫|m|=0.270 μB
SCF iter  17: F=-51469.971954 eV  dr2=1.37e-9  M=0.000 μB ∫|m|=0.000 μB
SCF converged after 17 iterations
Magnetization: 0.0000 μB (204.0000 up, 204.0000 down)
Absolute magnetization: 0.0000 μB (∫|ρ↑−ρ↓|, with the PAW one-centre terms)
E sigma→0 (E₀):  -51469.971954 eV

Our DFT code, spin-polarised r²SCAN, polymorph S187, seeded moments: opposed 1 (some lines and columns)
Crystal: 63 atoms, lattice volume = 775.021 Å³
Starting moments: Σ|m| = 63 μB on 63 of 63 sites
SCF iter   1: F=-51427.002698 eV  dr2=9.82e1  M=0.000 μB ∫|m|=8.472 μB
SCF iter   2: F=-51454.280600 eV  dr2=4.19e1  M=0.000 μB ∫|m|=6.637 μB
SCF iter  10: F=-51469.971295 eV  dr2=9.85e-5  M=0.000 μB ∫|m|=0.140 μB
SCF iter  18: F=-51469.971954 eV  dr2=1.25e-10  M=0.000 μB ∫|m|=0.000 μB
SCF converged after 18 iterations
Magnetization: 0.0000 μB (204.0000 up, 204.0000 down)
Absolute magnetization: 0.0000 μB (∫|ρ↑−ρ↓|, with the PAW one-centre terms)
E sigma→0 (E₀):  -51469.971954 eV

Our DFT code, spin-polarised r²SCAN, polymorph S187, seeded moments: opposed 2 (some lines and columns)
Crystal: 63 atoms, lattice volume = 775.021 Å³
Starting moments: Σ|m| = 63 μB on 63 of 63 sites
SCF iter   1: F=-51427.218300 eV  dr2=9.82e1  M=0.000 μB ∫|m|=7.862 μB
SCF iter   2: F=-51454.424237 eV  dr2=4.19e1  M=0.000 μB ∫|m|=6.105 μB
SCF iter  10: F=-51469.971234 eV  dr2=9.54e-5  M=0.000 μB ∫|m|=0.146 μB
SCF iter  18: F=-51469.971954 eV  dr2=1.17e-10  M=0.000 μB ∫|m|=0.000 μB
SCF converged after 18 iterations
Magnetization: 0.0000 μB (204.0000 up, 204.0000 down)
Absolute magnetization: 0.0000 μB (∫|ρ↑−ρ↓|, with the PAW one-centre terms)
E sigma→0 (E₀):  -51469.971954 eV

Our DFT code, spin-polarised r²SCAN, polymorph S27, seeded moments: parallel (some lines and columns)
Crystal: 63 atoms, lattice volume = 729.346 Å³
Starting moments: Σ|m| = 63 μB on 63 of 63 sites
SCF iter   1: F=-51431.610819 eV  dr2=9.17e1  M=0.000 μB ∫|m|=5.999 μB
SCF iter   2: F=-51456.857216 eV  dr2=3.80e1  M=0.000 μB ∫|m|=4.273 μB
SCF iter   9: F=-51470.331753 eV  dr2=1.70e-4  M=0.000 μB ∫|m|=0.259 μB
SCF iter  17: F=-51470.333638 eV  dr2=9.63e-10  M=0.000 μB ∫|m|=0.000 μB
SCF converged after 17 iterations
Magnetization: 0.0000 μB (204.0000 up, 204.0000 down)
Absolute magnetization: 0.0000 μB (∫|ρ↑−ρ↓|, with the PAW one-centre terms)
E sigma→0 (E₀):  -51470.333638 eV

Our DFT code, spin-polarised r²SCAN, polymorph S27, seeded moments: opposed 1 (some lines and columns)
Crystal: 63 atoms, lattice volume = 729.346 Å³
Starting moments: Σ|m| = 63 μB on 63 of 63 sites
SCF iter   1: F=-51429.776922 eV  dr2=9.21e1  M=0.000 μB ∫|m|=8.092 μB
SCF iter   2: F=-51456.442498 eV  dr2=3.71e1  M=0.000 μB ∫|m|=6.291 μB
SCF iter  10: F=-51470.333060 eV  dr2=1.13e-4  M=0.000 μB ∫|m|=0.127 μB
SCF iter  18: F=-51470.333638 eV  dr2=7.63e-11  M=0.000 μB ∫|m|=0.000 μB
SCF converged after 18 iterations
Magnetization: 0.0000 μB (204.0000 up, 204.0000 down)
Absolute magnetization: 0.0000 μB (∫|ρ↑−ρ↓|, with the PAW one-centre terms)
E sigma→0 (E₀):  -51470.333638 eV

Our DFT code, spin-polarised r²SCAN, polymorph S27, seeded moments: opposed 2 (some lines and columns)
Crystal: 63 atoms, lattice volume = 729.346 Å³
Starting moments: Σ|m| = 63 μB on 63 of 63 sites
SCF iter   1: F=-51430.228964 eV  dr2=9.18e1  M=0.000 μB ∫|m|=7.768 μB
SCF iter   2: F=-51456.595289 eV  dr2=3.71e1  M=0.000 μB ∫|m|=6.037 μB
SCF iter  10: F=-51470.333368 eV  dr2=4.67e-5  M=0.000 μB ∫|m|=0.087 μB
SCF iter  18: F=-51470.333638 eV  dr2=8.30e-11  M=0.000 μB ∫|m|=0.000 μB
SCF converged after 18 iterations
Magnetization: 0.0000 μB (204.0000 up, 204.0000 down)
Absolute magnetization: 0.0000 μB (∫|ρ↑−ρ↓|, with the PAW one-centre terms)
E sigma→0 (E₀):  -51470.333638 eV

Our DFT code, spin-polarised r²SCAN, polymorph S34, seeded moments: parallel (some lines and columns)
Crystal: 63 atoms, lattice volume = 733.304 Å³
Starting moments: Σ|m| = 63 μB on 63 of 63 sites
SCF iter   1: F=-51432.875321 eV  dr2=8.95e1  M=0.000 μB ∫|m|=5.978 μB
SCF iter   2: F=-51457.632978 eV  dr2=3.63e1  M=0.000 μB ∫|m|=4.259 μB
SCF iter   9: F=-51470.335624 eV  dr2=1.45e-4  M=0.000 μB ∫|m|=0.259 μB
SCF iter  17: F=-51470.337493 eV  dr2=4.87e-10  M=0.000 μB ∫|m|=0.000 μB
SCF converged after 17 iterations
Magnetization: 0.0000 μB (204.0000 up, 204.0000 down)
Absolute magnetization: 0.0000 μB (∫|ρ↑−ρ↓|, with the PAW one-centre terms)
E sigma→0 (E₀):  -51470.337493 eV

Our DFT code, spin-polarised r²SCAN, polymorph S34, seeded moments: opposed 1 (some lines and columns)
Crystal: 63 atoms, lattice volume = 733.304 Å³
Starting moments: Σ|m| = 63 μB on 63 of 63 sites
SCF iter   1: F=-51431.268680 eV  dr2=8.97e1  M=0.000 μB ∫|m|=8.181 μB
SCF iter   2: F=-51456.966866 eV  dr2=3.61e1  M=0.000 μB ∫|m|=6.396 μB
SCF iter  10: F=-51470.336833 eV  dr2=9.51e-5  M=0.000 μB ∫|m|=0.138 μB
SCF iter  18: F=-51470.337493 eV  dr2=4.16e-11  M=0.000 μB ∫|m|=0.000 μB
SCF converged after 18 iterations
Magnetization: 0.0000 μB (204.0000 up, 204.0000 down)
Absolute magnetization: 0.0000 μB (∫|ρ↑−ρ↓|, with the PAW one-centre terms)
E sigma→0 (E₀):  -51470.337493 eV

Our DFT code, spin-polarised r²SCAN, polymorph S34, seeded moments: opposed 2 (some lines and columns)
Crystal: 63 atoms, lattice volume = 733.304 Å³
Starting moments: Σ|m| = 63 μB on 63 of 63 sites
SCF iter   1: F=-51431.479575 eV  dr2=8.96e1  M=0.000 μB ∫|m|=7.834 μB
SCF iter   2: F=-51457.067120 eV  dr2=3.61e1  M=0.000 μB ∫|m|=6.108 μB
SCF iter  10: F=-51470.336844 eV  dr2=9.39e-5  M=0.000 μB ∫|m|=0.137 μB
SCF iter  18: F=-51470.337493 eV  dr2=3.88e-11  M=0.000 μB ∫|m|=0.000 μB
SCF converged after 18 iterations
Magnetization: 0.0000 μB (204.0000 up, 204.0000 down)
Absolute magnetization: 0.0000 μB (∫|ρ↑−ρ↓|, with the PAW one-centre terms)
E sigma→0 (E₀):  -51470.337493 eV

Our DFT code, spin-polarised r²SCAN, polymorph S35, seeded moments: parallel (some lines and columns)
Crystal: 63 atoms, lattice volume = 731.871 Å³
Starting moments: Σ|m| = 63 μB on 63 of 63 sites
SCF iter   1: F=-51432.820052 eV  dr2=8.96e1  M=0.000 μB ∫|m|=5.995 μB
SCF iter   2: F=-51457.295337 eV  dr2=3.71e1  M=0.000 μB ∫|m|=4.273 μB
SCF iter   9: F=-51470.320848 eV  dr2=1.62e-4  M=0.000 μB ∫|m|=0.259 μB
SCF iter  17: F=-51470.322735 eV  dr2=5.38e-10  M=0.000 μB ∫|m|=0.000 μB
SCF converged after 17 iterations
Magnetization: 0.0000 μB (204.0000 up, 204.0000 down)
Absolute magnetization: 0.0000 μB (∫|ρ↑−ρ↓|, with the PAW one-centre terms)
E sigma→0 (E₀):  -51470.322735 eV

Our DFT code, spin-polarised r²SCAN, polymorph S35, seeded moments: opposed 1 (some lines and columns)
Crystal: 63 atoms, lattice volume = 731.871 Å³
Starting moments: Σ|m| = 63 μB on 63 of 63 sites
SCF iter   1: F=-51431.056816 eV  dr2=9.00e1  M=0.000 μB ∫|m|=8.047 μB
SCF iter   2: F=-51456.905696 eV  dr2=3.62e1  M=0.000 μB ∫|m|=6.264 μB
SCF iter  10: F=-51470.322479 eV  dr2=6.84e-5  M=0.000 μB ∫|m|=0.082 μB
SCF iter  18: F=-51470.322735 eV  dr2=3.78e-11  M=0.000 μB ∫|m|=0.000 μB
SCF converged after 18 iterations
Magnetization: 0.0000 μB (204.0000 up, 204.0000 down)
Absolute magnetization: 0.0000 μB (∫|ρ↑−ρ↓|, with the PAW one-centre terms)
E sigma→0 (E₀):  -51470.322735 eV

Our DFT code, spin-polarised r²SCAN, polymorph S35, seeded moments: opposed 2 (some lines and columns)
Crystal: 63 atoms, lattice volume = 731.871 Å³
Starting moments: Σ|m| = 63 μB on 63 of 63 sites
SCF iter   1: F=-51431.344643 eV  dr2=8.98e1  M=0.000 μB ∫|m|=7.815 μB
SCF iter   2: F=-51456.718983 eV  dr2=3.69e1  M=0.000 μB ∫|m|=6.070 μB
SCF iter  10: F=-51470.322430 eV  dr2=4.41e-5  M=0.000 μB ∫|m|=0.093 μB
SCF iter  18: F=-51470.322735 eV  dr2=6.26e-11  M=0.000 μB ∫|m|=0.000 μB
SCF converged after 18 iterations
Magnetization: 0.0000 μB (204.0000 up, 204.0000 down)
Absolute magnetization: 0.0000 μB (∫|ρ↑−ρ↓|, with the PAW one-centre terms)
E sigma→0 (E₀):  -51470.322735 eV

Our DFT code, spin-polarised r²SCAN, polymorph S53, seeded moments: parallel (some lines and columns)
Crystal: 63 atoms, lattice volume = 731.583 Å³
Starting moments: Σ|m| = 63 μB on 63 of 63 sites
SCF iter   1: F=-51432.598540 eV  dr2=8.99e1  M=0.000 μB ∫|m|=5.989 μB
SCF iter   2: F=-51457.198312 eV  dr2=3.72e1  M=0.000 μB ∫|m|=4.269 μB
SCF iter   9: F=-51470.258255 eV  dr2=1.42e-4  M=0.000 μB ∫|m|=0.259 μB
SCF iter  17: F=-51470.260125 eV  dr2=7.92e-10  M=0.000 μB ∫|m|=0.000 μB
SCF converged after 17 iterations
Magnetization: 0.0000 μB (204.0000 up, 204.0000 down)
Absolute magnetization: 0.0000 μB (∫|ρ↑−ρ↓|, with the PAW one-centre terms)
E sigma→0 (E₀):  -51470.260125 eV

Our DFT code, spin-polarised r²SCAN, polymorph S53, seeded moments: opposed 1 (some lines and columns)
Crystal: 63 atoms, lattice volume = 731.583 Å³
Starting moments: Σ|m| = 63 μB on 63 of 63 sites
SCF iter   1: F=-51431.060058 eV  dr2=9.00e1  M=0.000 μB ∫|m|=8.147 μB
SCF iter   2: F=-51456.810267 eV  dr2=3.63e1  M=0.000 μB ∫|m|=6.367 μB
SCF iter  10: F=-51470.259853 eV  dr2=4.96e-5  M=0.000 μB ∫|m|=0.087 μB
SCF iter  18: F=-51470.260125 eV  dr2=7.78e-11  M=0.000 μB ∫|m|=0.000 μB
SCF converged after 18 iterations
Magnetization: 0.0000 μB (204.0000 up, 204.0000 down)
Absolute magnetization: 0.0000 μB (∫|ρ↑−ρ↓|, with the PAW one-centre terms)
E sigma→0 (E₀):  -51470.260125 eV

Our DFT code, spin-polarised r²SCAN, polymorph S53, seeded moments: opposed 2 (some lines and columns)
Crystal: 63 atoms, lattice volume = 731.583 Å³
Starting moments: Σ|m| = 63 μB on 63 of 63 sites
SCF iter   1: F=-51431.235706 eV  dr2=9.00e1  M=0.000 μB ∫|m|=7.633 μB
SCF iter   2: F=-51456.779188 eV  dr2=3.67e1  M=0.000 μB ∫|m|=5.924 μB
SCF iter  10: F=-51470.259524 eV  dr2=9.01e-5  M=0.000 μB ∫|m|=0.131 μB
SCF iter  18: F=-51470.260125 eV  dr2=7.65e-11  M=0.000 μB ∫|m|=0.000 μB
SCF converged after 18 iterations
Magnetization: 0.0000 μB (204.0000 up, 204.0000 down)
Absolute magnetization: 0.0000 μB (∫|ρ↑−ρ↓|, with the PAW one-centre terms)
E sigma→0 (E₀):  -51470.260125 eV

Our DFT code, spin-polarised r²SCAN, polymorph S93, seeded moments: parallel (some lines and columns)
Crystal: 63 atoms, lattice volume = 767.832 Å³
Starting moments: Σ|m| = 63 μB on 63 of 63 sites
SCF iter   1: F=-51430.691859 eV  dr2=9.50e1  M=0.000 μB ∫|m|=6.082 μB
SCF iter   2: F=-51456.034367 eV  dr2=4.04e1  M=0.000 μB ∫|m|=4.353 μB
SCF iter   9: F=-51470.124889 eV  dr2=2.09e-4  M=0.000 μB ∫|m|=0.269 μB
SCF iter  17: F=-51470.126899 eV  dr2=9.58e-10  M=0.000 μB ∫|m|=0.000 μB
SCF converged after 17 iterations
Magnetization: 0.0000 μB (204.0000 up, 204.0000 down)
Absolute magnetization: 0.0000 μB (∫|ρ↑−ρ↓|, with the PAW one-centre terms)
E sigma→0 (E₀):  -51470.126899 eV

Our DFT code, spin-polarised r²SCAN, polymorph S93, seeded moments: opposed 1 (some lines and columns)
Crystal: 63 atoms, lattice volume = 767.832 Å³
Starting moments: Σ|m| = 63 μB on 63 of 63 sites
SCF iter   1: F=-51428.994275 eV  dr2=9.52e1  M=0.000 μB ∫|m|=8.405 μB
SCF iter   2: F=-51455.316128 eV  dr2=4.02e1  M=0.000 μB ∫|m|=6.575 μB
SCF iter  10: F=-51470.126547 eV  dr2=5.27e-5  M=0.000 μB ∫|m|=0.102 μB
SCF iter  18: F=-51470.126899 eV  dr2=7.42e-11  M=0.000 μB ∫|m|=0.000 μB
SCF converged after 18 iterations
Magnetization: 0.0000 μB (204.0000 up, 204.0000 down)
Absolute magnetization: 0.0000 μB (∫|ρ↑−ρ↓|, with the PAW one-centre terms)
E sigma→0 (E₀):  -51470.126899 eV

Our DFT code, spin-polarised r²SCAN, polymorph S93, seeded moments: opposed 2 (some lines and columns)
Crystal: 63 atoms, lattice volume = 767.832 Å³
Starting moments: Σ|m| = 63 μB on 63 of 63 sites
SCF iter   1: F=-51429.197099 eV  dr2=9.52e1  M=0.000 μB ∫|m|=7.985 μB
SCF iter   2: F=-51455.421649 eV  dr2=4.02e1  M=0.000 μB ∫|m|=6.186 μB
SCF iter  10: F=-51470.126287 eV  dr2=9.07e-5  M=0.000 μB ∫|m|=0.135 μB
SCF iter  18: F=-51470.126899 eV  dr2=1.65e-10  M=0.000 μB ∫|m|=0.000 μB
SCF converged after 18 iterations
Magnetization: 0.0000 μB (204.0000 up, 204.0000 down)
Absolute magnetization: 0.0000 μB (∫|ρ↑−ρ↓|, with the PAW one-centre terms)
E sigma→0 (E₀):  -51470.126899 eV
